# More states and competing phases in DFT: Cs16ScGaFeCoH28

DFT here is VASP in r²SCAN+rVV10.

Cs8ScGaFeCoH20, as DFT relaxed it:
P1; a 9.090, b 12.868, c 12.938, α 119.4, β 90.9, γ 110.1
Cs 0.739 0.133 0.687
Cs 0.213 0.362 0.813
Cs 0.772 0.873 0.326
Cs 0.274 0.621 0.176
Cs 0.107 0.961 0.070
Cs 0.944 0.582 0.889
Cs 0.400 0.998 0.878
Cs 0.582 0.396 0.044
Cs 0.768 0.102 0.177
Cs 0.244 0.370 0.288
Cs 0.761 0.903 0.812
Cs 0.276 0.619 0.679
Cs 0.120 0.989 0.629
Cs 0.918 0.560 0.426
Cs 0.418 0.028 0.363
Cs 0.571 0.450 0.630
Sc 0.590 0.706 0.990
Sc 0.076 0.222 0.490
Ga 0.955 0.276 0.010
Ga 0.562 0.713 0.481
Fe 0.385 0.806 0.023
Fe 0.143 0.184 0.958
Co 0.865 0.323 0.525
Co 0.370 0.804 0.519
H 0.513 0.833 0.133
H 0.017 0.152 0.849
H 0.525 0.828 0.949
H 0.243 0.789 0.097
H 0.560 0.512 0.880
H 0.803 0.836 0.097
H 0.945 0.376 0.961
H 0.221 0.339 0.035
H 0.101 0.031 0.881
H 0.025 0.151 0.037
H 0.253 0.784 0.920
H 0.281 0.197 0.049
H 0.721 0.705 0.862
H 0.582 0.641 0.104
H 0.338 0.648 0.948
H 0.425 0.961 0.096
H 0.022 0.781 0.737
H 0.275 0.196 0.880
H 0.955 0.374 0.158
H 0.756 0.178 0.961
H 0.492 0.836 0.624
H 0.993 0.343 0.448
H 0.487 0.834 0.443
H 0.245 0.788 0.593
H 0.962 0.717 0.723
H 0.753 0.817 0.536
H 0.995 0.351 0.627
H 0.899 0.469 0.598
H 0.056 0.101 0.316
H 0.822 0.172 0.450
H 0.239 0.790 0.431
H 0.260 0.199 0.554
H 0.562 0.616 0.338
H 0.557 0.623 0.538
H 0.308 0.654 0.444
H 0.410 0.949 0.589
H 0.983 0.114 0.557
H 0.264 0.365 0.510
H 0.740 0.299 0.596
H 0.732 0.303 0.433
Cs has 6 to 11 H at 2.74–3.53 Å; Sc has 7 H at 1.92–2.20 Å; Ga has 3 H at 1.64–1.71 Å; Fe has 6 H at 1.59–1.64 Å; Co has 6 H at 1.52–1.57 Å; H–H contacts of 0.75 Å; Ga–Fe contacts of 2.33 Å; Ga–Co contacts of 2.35 Å.

The relaxation of Cs8ScGaFeCoH20 on the coarser k-mesh, printed by the script:
step   energy/eV  volume/Å³  force/(eV/Å)  pressure/GPa  cycles
   1  -682.85325   1181.487        0.1457         -0.32      45
   2  -682.80088   1158.014        0.1494         0.294      18
   3   -682.8838   1182.606        0.0634         0.032      15
   4  -682.88664   1193.368        0.0574         0.261      12
   5  -682.81468   1223.402        0.1622        -0.382      17
   6  -682.87198   1209.615        0.0458        -0.337      16
   7  -682.88069   1205.767        0.0498        -0.299      16
   8  -682.88623   1200.832        0.0709        -0.224      16
   9  -682.88622   1201.469        0.0427        -0.214      17
  10  -682.88408   1203.155        0.0333        -0.008      19
  11  -682.77379   1221.931         1.594         -0.53      15
  12  -682.85026   1215.942        0.3165        -0.388      15
  13  -682.87616   1208.733         0.121        -0.313      15
  14  -682.87966   1206.974        0.0563        -0.317      14
  15  -682.88242   1199.587        0.5204        -0.235      16
  16  -682.88476   1202.669        0.0138        -0.043      15
  17  -682.88211   1205.543        0.0169        -0.283      18

VASP's OSZICAR for Cs8ScGaFeCoH20, on the final 3×2×2 k-mesh:
       N       E                     dE             d eps       ncg     rms          rms(c)
DAV:   1    -0.693706737740E+03   -0.69371E+03   -0.48181E+01  6405   0.581E+01    0.438E+01
DAV:   2    -0.805426830925E+03   -0.11172E+03   -0.23369E+02  6180   0.166E+02    0.719E+01
DAV:   3    -0.714131815443E+03    0.91295E+02   -0.33746E+02  6630   0.152E+02    0.594E+01
DAV:   4    -0.699639416364E+03    0.14492E+02   -0.10083E+02  6885   0.881E+01    0.364E+01
DAV:   5    -0.690698255838E+03    0.89412E+01   -0.13788E+01  6840   0.470E+01    0.239E+01
DAV:   6    -0.685251378068E+03    0.54469E+01   -0.58044E+00  6975   0.200E+01    0.128E+01
DAV:   7    -0.684527225202E+03    0.72415E+00   -0.11359E+00  6600   0.634E+00    0.103E+01
DAV:   8    -0.683532594032E+03    0.99463E+00   -0.10343E+00  7065   0.131E+01    0.631E+00
DAV:   9    -0.683128589499E+03    0.40400E+00   -0.68079E-01  6525   0.972E+00    0.318E+00
DAV:  10    -0.683023007211E+03    0.10558E+00   -0.16268E-01  7005   0.360E+00    0.241E+00
DAV:  11    -0.682946184748E+03    0.76822E-01   -0.10648E-01  6345   0.209E+00    0.216E+00
DAV:  12    -0.682892600600E+03    0.53584E-01   -0.22094E-01  6780   0.385E+00    0.984E-01
DAV:  13    -0.682889297435E+03    0.33032E-02   -0.71754E-02  6675   0.108E+00    0.534E-01
DAV:  14    -0.682887901447E+03    0.13960E-02   -0.13032E-02  7050   0.674E-01    0.574E-01
DAV:  15    -0.682888029869E+03   -0.12842E-03   -0.47930E-03  6750   0.293E-01    0.555E-01
DAV:  16    -0.682888092754E+03   -0.62885E-04   -0.22492E-03  6930   0.258E-01    0.477E-01
DAV:  17    -0.682887773672E+03    0.31908E-03   -0.20605E-03  6345   0.316E-01    0.417E-01
DAV:  18    -0.682887788717E+03   -0.15045E-04   -0.10312E-03  7050   0.193E-01    0.211E-01
DAV:  19    -0.682887788365E+03    0.35230E-06   -0.27271E-04  5460   0.528E-02    0.230E-01
DAV:  20    -0.682887804878E+03   -0.16513E-04   -0.12520E-04  5040   0.421E-02
   1 F= -.68288780E+03 E0= -.68288780E+03  d E =-.226409E-30

CsGaH2, as DFT relaxed it:
Pnma; a 7.774, b 4.543, c 9.750, α 90.0, β 90.0, γ 90.0
Cs 4c 0.118 0.250 0.829
Ga 4c 0.439 0.750 0.969
H 4c 0.762 0.250 0.974
H 4c 0.395 0.750 0.803
Cs has 8 H at 3.11–3.16 Å; Ga has 2 H at 1.65–1.66 Å.

The relaxation of CsGaH2 on the coarser k-mesh, printed by the script:
step   energy/eV  volume/Å³  force/(eV/Å)  pressure/GPa  cycles
   1  -181.49965    355.065        0.0695        -0.441      13
   2  -181.51318    348.007        0.0721        -0.129      10
   3  -181.52371    344.635        0.0112        -0.027      19
   4  -181.52417    344.314        0.0054        -0.046      16

VASP's OSZICAR for CsGaH2, on the final 5×3×3 k-mesh:
       N       E                     dE             d eps       ncg     rms          rms(c)
DAV:   1    -0.181587181502E+03   -0.18159E+03   -0.29479E+00  2096   0.952E+00    0.628E+00
DAV:   2    -0.181564402227E+03    0.22779E-01   -0.32252E-01  2752   0.431E+00    0.521E+00
DAV:   3    -0.181570680254E+03   -0.62780E-02   -0.62904E-02  3040   0.943E-01    0.412E+00
DAV:   4    -0.181571215362E+03   -0.53511E-03   -0.89388E-03  2480   0.538E-01    0.192E+00
DAV:   5    -0.181571481750E+03   -0.26639E-03   -0.54872E-03  3040   0.216E-01    0.167E+00
DAV:   6    -0.181571437796E+03    0.43954E-04   -0.10613E-03  2696   0.943E-02    0.155E+00
DAV:   7    -0.181571214691E+03    0.22311E-03   -0.77700E-05  2664   0.450E-02    0.127E+00
DAV:   8    -0.181570640614E+03    0.57408E-03   -0.30637E-04  2488   0.359E-02    0.122E-01
DAV:   9    -0.181570529138E+03    0.11148E-03   -0.62499E-05  2680   0.252E-02    0.380E-01
DAV:  10    -0.181570554575E+03   -0.25437E-04   -0.14649E-05  1896   0.134E-02    0.280E-01
DAV:  11    -0.181570590296E+03   -0.35721E-04   -0.15382E-05  2128   0.116E-02    0.134E-01
DAV:  12    -0.181570613726E+03   -0.23430E-04   -0.40805E-06  1712   0.988E-03    0.685E-02
DAV:  13    -0.181570630541E+03   -0.16814E-04   -0.91001E-06  1824   0.124E-02    0.156E-02
DAV:  14    -0.181570621634E+03    0.89069E-05   -0.15720E-06  1432   0.941E-03    0.301E-02
DAV:  15    -0.181570620275E+03    0.13588E-05   -0.61049E-07  1408   0.485E-03
   1 F= -.18157062E+03 E0= -.18157062E+03  d E =-.488453E-15

CsGaH3, as DFT relaxed it:
P-1; a 5.121, b 5.973, c 6.916, α 64.6, β 80.6, γ 89.9
Cs 2i 0.790 0.649 0.704
Ga 2i 0.591 0.915 0.167
H 2i 0.236 0.888 0.795
H 2i 0.639 0.193 0.617
H 2i 0.762 0.680 0.201
Cs has 12 H at 2.98–3.55 Å; Ga has 3 H at 1.60–1.62 Å.

The relaxation of CsGaH3 on the coarser k-mesh, printed by the script:
step  energy/eV  volume/Å³  force/(eV/Å)  pressure/GPa  cycles
   1  -97.84878    213.738        0.0838        -0.415      12
   2  -97.86209    209.484        0.0853        -0.241       9
   3  -97.88847    203.454        0.0747        -0.078      11
   4  -97.90597    198.318        0.1149         0.113      11
   5  -97.92168     194.59        0.1613         0.148      11
   6  -97.93408    190.605        0.2206         0.268      11
   7  -97.94511    187.272        0.2384         0.283      11
   8  -97.95119    185.235        0.0937         0.132      11
   9  -97.95436    188.404        0.0483        -0.101      10
  10  -97.95665      188.2        0.0303        -0.011      14
  11   -97.9574    187.937        0.0187        -0.036      16

VASP's OSZICAR for CsGaH3, on the final 5×4×4 k-mesh:
       N       E                     dE             d eps       ncg     rms          rms(c)
DAV:   1    -0.979767444205E+02   -0.97977E+02   -0.17555E+00  4376   0.103E+01    0.480E+00
DAV:   2    -0.979556253105E+02    0.21119E-01   -0.17409E-01  5648   0.462E+00    0.372E+00
DAV:   3    -0.979587679659E+02   -0.31427E-02   -0.32598E-02  6200   0.105E+00    0.235E+00
DAV:   4    -0.979587143763E+02    0.53590E-04   -0.68607E-03  5080   0.563E-01    0.179E+00
DAV:   5    -0.979583573549E+02    0.35702E-03   -0.38160E-03  5496   0.194E-01    0.988E-01
DAV:   6    -0.979582138543E+02    0.14350E-03   -0.43118E-04  4680   0.777E-02    0.614E-01
DAV:   7    -0.979580983479E+02    0.11551E-03   -0.60474E-05  5336   0.247E-02    0.196E-01
DAV:   8    -0.979580499853E+02    0.48363E-04   -0.10388E-05  4656   0.129E-02    0.298E-02
DAV:   9    -0.979580562758E+02   -0.62905E-05   -0.11623E-06  3184   0.778E-03    0.360E-03
DAV:  10    -0.979580559718E+02    0.30406E-06   -0.31555E-07  2504   0.474E-03
   1 F= -.97958056E+02 E0= -.97958056E+02  d E =-.124360E-23

Sc2FeH6, as DFT relaxed it:
Fm-3m; a 6.478, b 6.478, c 6.478, α 90.0, β 90.0, γ 90.0
Sc 8c 0.250 0.250 0.750
Fe 4a 0.000 0.000 0.000
H 24e 0.500 0.249 0.000
Sc has 12 H at 2.29 Å; Fe has 6 H at 1.62 Å.

The relaxation of Sc2FeH6 on the coarser k-mesh, printed by the script:
step  energy/eV  volume/Å³  force/(eV/Å)  pressure/GPa  cycles
   1  -67.64413     68.379        0.0404        -0.387      20
   2  -67.64545     67.969        0.0026        -0.143      10

VASP's OSZICAR for Sc2FeH6, on the final 6×6×6 k-mesh:
       N       E                     dE             d eps       ncg     rms          rms(c)
DAV:   1     0.399240750156E+03    0.39924E+03   -0.25533E+04  4832   0.182E+03
DAV:   2    -0.601314627967E+02   -0.45937E+03   -0.43568E+03  5536   0.638E+02
DAV:   3    -0.914314881642E+02   -0.31300E+02   -0.31141E+02  5328   0.149E+02
DAV:   4    -0.920412564678E+02   -0.60977E+00   -0.60945E+00  4016   0.150E+01
DAV:   5    -0.921074390050E+02   -0.66183E-01   -0.66180E-01  5280   0.610E+00
DAV:   6    -0.921082421037E+02   -0.80310E-03   -0.80309E-03  3984   0.514E-01    0.332E+01
DAV:   7    -0.709393480343E+02    0.21169E+02   -0.32213E+01  4496   0.118E+02    0.211E+01
DAV:   8    -0.688523261782E+02    0.20870E+01   -0.82573E+00  5776   0.421E+01    0.159E+01
DAV:   9    -0.677816034302E+02    0.10707E+01   -0.11012E+01  5056   0.235E+01    0.905E+00
DAV:  10    -0.675788720101E+02    0.20273E+00   -0.47945E+00  5904   0.270E+01    0.639E+00
DAV:  11    -0.675953844818E+02   -0.16512E-01   -0.18597E-01  4832   0.396E+00    0.442E+00
DAV:  12    -0.676306672415E+02   -0.35283E-01   -0.32444E-01  5232   0.753E+00    0.131E+00
DAV:  13    -0.676344785187E+02   -0.38113E-02   -0.57243E-02  5536   0.283E+00    0.353E-01
DAV:  14    -0.676350559450E+02   -0.57743E-03   -0.62282E-03  5040   0.536E-01    0.348E-01
DAV:  15    -0.676352732902E+02   -0.21735E-03   -0.21247E-03  5008   0.575E-01    0.102E-01
DAV:  16    -0.676352104923E+02    0.62798E-04   -0.51717E-04  5312   0.213E-01    0.302E-02
DAV:  17    -0.676352480077E+02   -0.37515E-04   -0.60778E-05  4784   0.690E-02    0.158E-02
DAV:  18    -0.676352530918E+02   -0.50841E-05   -0.49196E-05  4976   0.493E-02    0.166E-02
DAV:  19    -0.676352548044E+02   -0.17126E-05   -0.24456E-06  2448   0.143E-02
   1 F= -.67635255E+02 E0= -.67635175E+02  d E =-.159642E-03  mag=     1.9964

Cs3FeH5, as DFT relaxed it:
I4/mcm; a 8.189, b 8.189, c 12.041, α 90.0, β 90.0, γ 90.0
Cs 4a 0.000 0.000 0.250
Cs 8h 0.323 0.177 0.500
Fe 4b 0.500 0.000 0.250
H 16l 0.377 0.123 0.172
H 4c 0.500 0.500 0.500
Cs has 8 or 10 H at 3.01–3.38 Å; Fe has 4 H at 1.70 Å.

The relaxation of Cs3FeH5 on the coarser k-mesh, printed by the script:
step   energy/eV  volume/Å³  force/(eV/Å)  pressure/GPa  cycles
   1  -224.74158    433.844        0.1295        -0.772      20
   2  -224.78594    425.222        0.1259         -0.55      11
   3  -224.84289    415.886         0.077        -0.361      14
   4  -224.86736    400.956        0.0059         0.046      14
   5   -224.8675    402.437        0.0018         0.012      13
   6   -224.8684    403.787        0.0008        -0.039      13

VASP's OSZICAR for Cs3FeH5, on the final 4×4×4 k-mesh:
       N       E                     dE             d eps       ncg     rms          rms(c)
DAV:   1     0.144496659655E+04    0.14450E+04   -0.38519E+04  4536   0.162E+03
DAV:   2     0.691170467871E+02   -0.13758E+04   -0.12771E+04  6072   0.744E+02
DAV:   3    -0.225446452965E+03   -0.29456E+03   -0.28251E+03  7472   0.397E+02
DAV:   4    -0.260303029511E+03   -0.34857E+02   -0.34401E+02  7200   0.110E+02
DAV:   5    -0.263708464096E+03   -0.34054E+01   -0.33791E+01  7392   0.470E+01
DAV:   6    -0.264030953511E+03   -0.32249E+00   -0.32065E+00  6712   0.119E+01    0.449E+01
DAV:   7    -0.226885760059E+03    0.37145E+02   -0.73418E+01  7056   0.153E+02    0.192E+01
DAV:   8    -0.226519595785E+03    0.36616E+00   -0.84610E+00  7336   0.358E+01    0.165E+01
DAV:   9    -0.225501989713E+03    0.10176E+01   -0.26666E+00  7224   0.184E+01    0.120E+01
DAV:  10    -0.224551958216E+03    0.95003E+00   -0.38151E+00  6584   0.148E+01    0.551E+00
DAV:  11    -0.224841832238E+03   -0.28987E+00   -0.92812E-01  7272   0.118E+01    0.356E+00
DAV:  12    -0.224864661418E+03   -0.22829E-01   -0.44179E-02  6344   0.107E+00    0.335E+00
DAV:  13    -0.224851569546E+03    0.13092E-01   -0.38907E-02  6520   0.215E+00    0.202E+00
DAV:  14    -0.224865929614E+03   -0.14360E-01   -0.24551E-02  6936   0.267E+00    0.662E-01
DAV:  15    -0.224868839637E+03   -0.29100E-02   -0.63445E-03  6960   0.790E-01    0.417E-01
DAV:  16    -0.224868979589E+03   -0.13995E-03   -0.89934E-04  7072   0.358E-01    0.291E-01
DAV:  17    -0.224869086262E+03   -0.10667E-03   -0.25321E-03  6112   0.388E-01    0.100E-01
DAV:  18    -0.224869083960E+03    0.23020E-05   -0.15538E-04  6184   0.107E-01    0.464E-02
DAV:  19    -0.224869106401E+03   -0.22442E-04   -0.24646E-05  4248   0.462E-02    0.306E-02
DAV:  20    -0.224869101891E+03    0.45104E-05   -0.81392E-06  3928   0.770E-02
   1 F= -.22486910E+03 E0= -.22486910E+03  d E =-.975534E-68  mag=     7.9999

Cs5Co3H12, as DFT relaxed it:
R-3m; a 6.188, b 6.188, c 28.981, α 90.0, β 90.0, γ 120.0
Cs 6c 0.667 0.333 0.117
Cs 3b 0.333 0.667 0.167
Cs 6c 0.333 0.667 0.032
Co 6c 0.000 0.000 0.080
Co 3a 0.000 0.000 0.000
H 18h 0.233 0.116 0.045
H 18h 0.117 0.883 0.111
Cs has 6 or 12 H at 2.82–3.28 Å; Co has 6 H at 1.54–1.81 Å; Co–Co contacts of 2.33 Å.

The relaxation of Cs5Co3H12 on the coarser k-mesh, printed by the script:
step   energy/eV  volume/Å³  force/(eV/Å)  pressure/GPa  cycles
   1  -219.37754    328.642        0.0867        -0.616      24
   2  -219.39748    322.112        0.0895        -0.117      15
   3   -219.4032    319.587        0.0242        -0.122      13
   4  -219.40359    319.286         0.017         0.012      11
   5  -219.40323    320.311        0.0109        -0.133      13

VASP's OSZICAR for Cs5Co3H12, on the final 5×5×3 k-mesh:
       N       E                     dE             d eps       ncg     rms          rms(c)
DAV:   1     0.183019340883E+04    0.18302E+04   -0.48732E+04 11192   0.208E+03
DAV:   2     0.937140346538E+02   -0.17365E+04   -0.16265E+04 12880   0.873E+02
DAV:   3    -0.218482312936E+03   -0.31220E+03   -0.29569E+03 15264   0.454E+02
DAV:   4    -0.259236178005E+03   -0.40754E+02   -0.39756E+02 15360   0.173E+02
DAV:   5    -0.263403671350E+03   -0.41675E+01   -0.40824E+01 15128   0.585E+01
DAV:   6    -0.263996511499E+03   -0.59284E+00   -0.58083E+00 15360   0.247E+01    0.516E+01
DAV:   7    -0.222451351848E+03    0.41545E+02   -0.12927E+02 13600   0.280E+02    0.362E+01
DAV:   8    -0.220459848588E+03    0.19915E+01   -0.22849E+01 13752   0.173E+02    0.219E+01
DAV:   9    -0.220547092620E+03   -0.87244E-01   -0.71572E+00 14864   0.675E+01    0.122E+01
DAV:  10    -0.219451724617E+03    0.10954E+01   -0.42993E+00 14712   0.446E+01    0.831E+00
DAV:  11    -0.219325891245E+03    0.12583E+00   -0.13784E+00 14928   0.203E+01    0.560E+00
DAV:  12    -0.219336645606E+03   -0.10754E-01   -0.60975E-01 14360   0.120E+01    0.310E+00
DAV:  13    -0.219387729805E+03   -0.51084E-01   -0.32739E-01 14544   0.119E+01    0.242E+00
DAV:  14    -0.219411497181E+03   -0.23767E-01   -0.72116E-02 14200   0.278E+00    0.180E+00
DAV:  15    -0.219403729494E+03    0.77677E-02   -0.35165E-02 14392   0.392E+00    0.618E-01
DAV:  16    -0.219402886066E+03    0.84343E-03   -0.14694E-02 15232   0.205E+00    0.204E-01
DAV:  17    -0.219403238453E+03   -0.35239E-03   -0.21466E-03 13800   0.452E-01    0.140E-01
DAV:  18    -0.219403353111E+03   -0.11466E-03   -0.56791E-04 13800   0.501E-01    0.840E-02
DAV:  19    -0.219403378318E+03   -0.25207E-04   -0.34490E-04 13152   0.463E-01    0.280E-02
DAV:  20    -0.219403377257E+03    0.10609E-05   -0.47344E-05 10400   0.133E-01
   1 F= -.21940338E+03 E0= -.21940338E+03  d E =-.212625E-28  mag=     1.9986

Cs2FeH8, as DFT relaxed it:
Cm; a 8.700, b 9.278, c 6.172, α 90.0, β 133.2, γ 90.0
Cs 4b 0.492 0.751 0.477
Fe 2a 0.994 0.000 0.985
H 2a 0.824 0.000 0.641
H 2a 0.104 0.000 0.312
H 4b 0.339 0.588 0.959
H 2a 0.213 0.000 0.299
H 2a 0.141 0.000 0.929
H 4b 0.030 0.838 0.981
Cs has 9 H at 2.82–3.27 Å; Fe has 8 H at 1.49–1.55 Å.

The relaxation of Cs2FeH8 on the coarser k-mesh, printed by the script:
step  energy/eV  volume/Å³  force/(eV/Å)  pressure/GPa  cycles
   1  -96.81904    190.431         0.192        -0.883      11
   2  -96.82744    186.646        0.1828        -0.617      18
   3  -96.84496    183.866        0.0448        -0.269      12
   4   -96.8461    180.591        0.0439         0.092      13
   5  -96.84743    181.598        0.0224        -0.048      10
   6  -96.84802    182.062        0.0419          -0.1      10
   7  -96.85003    183.157        0.1512        -0.331      12
   8  -96.85184     183.82        0.3324        -0.527      11
   9   -96.8546    184.665        0.5311        -0.674      10
  10   -96.8617    184.809        0.5377        -0.503      10
  11  -96.85831    182.687        0.4328        -0.135      12
  12  -96.87108    181.391        0.1322        -0.216      12
  13  -96.87369    180.705        0.0721        -0.156      10
  14  -96.87368    180.202        0.0399        -0.018      12
  15  -96.87448    180.677        0.0346        -0.077      11
  16  -96.87454    180.973        0.0241         -0.03      10
  17  -96.86791    185.362        0.0925        -0.272      11
  18  -96.87472    181.553        0.0094        -0.149      13

VASP's OSZICAR for Cs2FeH8, on the final 5×5×5 k-mesh:
       N       E                     dE             d eps       ncg     rms          rms(c)
DAV:   1    -0.972423445504E+02   -0.97242E+02   -0.27806E+00  5112   0.267E+01    0.695E+00
DAV:   2    -0.987459945533E+02   -0.15037E+01   -0.11437E+01  5016   0.105E+02    0.135E+01
DAV:   3    -0.968300686838E+02    0.19159E+01   -0.63269E+00  4944   0.605E+01    0.184E+00
DAV:   4    -0.968767154000E+02   -0.46647E-01   -0.27073E-01  5544   0.553E+00    0.120E+00
DAV:   5    -0.968754284963E+02    0.12869E-02   -0.23335E-02  5928   0.272E+00    0.578E-01
DAV:   6    -0.968752575627E+02    0.17093E-03   -0.11184E-03  5048   0.277E-01    0.461E-01
DAV:   7    -0.968748706944E+02    0.38687E-03   -0.10033E-03  4976   0.891E-01    0.897E-02
DAV:   8    -0.968748798103E+02   -0.91160E-05   -0.25340E-04  5200   0.143E-01    0.555E-02
DAV:   9    -0.968748838459E+02   -0.40355E-05   -0.10973E-05  4152   0.224E-02    0.584E-02
DAV:  10    -0.968748757249E+02    0.81209E-05   -0.77612E-06  3504   0.869E-02    0.419E-02
DAV:  11    -0.968748722811E+02    0.34438E-05   -0.78683E-06  4080   0.478E-02    0.242E-02
DAV:  12    -0.968748714938E+02    0.78726E-06   -0.19228E-06  2512   0.341E-02
   1 F= -.96874871E+02 E0= -.96874871E+02  d E =-.829884E-13
